# The study of a defect in HSE06 for S1: ZnSb12O19

Its self-consistent runs, the preliminary ones and those for corrections included. Energies and band edges depend on the program, functional, cutoff and k-points. A gap that is reported also takes in k-points off these meshes. Identical rows are listed once. VASP's pressures are less well converged than its energies
| Program | Functional | Cutoff (eV) | Cell | Å³/atom | k-points | Energy (eV) | Band edges on its mesh (eV) | Pressure (GPa) | Largest force (eV/Å) |
| --- | --- | --- | --- | --- | --- | --- | --- | --- | --- |
| Our DFT code | r2scan+rvv10 | 500 | Zn2Sb24O38 | 16.831 | 7 | −184165.92221 | 6.9575 9.8748 | −0.552 | 0.1358 |
| Our DFT code | r2scan+rvv10 | 500 | Zn2Sb24O38 | 16.768 | 7 | −184165.93376 | 7.0127 9.9368 | −0.000 | 0.0044 |
| Our DFT code | r2scan+rvv10 | 500 | Zn2Sb24O38 | 16.768 | 23 | −184165.93378 | 7.0170 9.9386 | −0.000 | 0.0043 |
| Our DFT code | r2scan (the frozen core as stored) | 500 | Zn2Sb24O38 | 16.768 | 7 | −184225.54245 | 7.0291 9.9975 | 1.070 | 0.0550 |
| Our DFT code | r2scan (the frozen core as stored) | 500 | Zn2Sb24O38 | 16.768 | 23 | −184225.54248 | 7.0333 9.9983 | 1.070 | 0.0550 |
| Our DFT code | r2scan (the frozen core as stored) | 500 | Zn2Sb24O38 | 16.768 | 23 | −184225.54248 | 7.0333 9.9983 |  |  |
| Our DFT code | hse06 (the frozen core as stored) | 500 | Zn2Sb24O38 | 16.768 | 4 | −183904.69237 | 6.5994 10.2507 |  |  |
| Our DFT code | r2scan (the frozen core as stored) | 500 | Zn2Sb24O38 | 16.768 | 10 | −184225.54242 | 7.0291 9.9841 | 1.070 | 0.0551 |
| VASP | r2scan | 420 | Zn2Sb24O38 | 16.768 | 10 | −952.58873 |  | −0.761 | 0.1094 |
| VASP | r2scan+rvv10 | 420 | Zn2Sb24O38 | 16.768 | 10 | −940.96966 |  | −1.633 | 0.1736 |
| Our DFT code | r2scan | 500 | Zn2Sb24O38 | 16.768 | 7 | −184225.59279 | 7.0296 9.9970 | 1.066 | 0.0565 |
| Our DFT code | r2scan | 500 | Zn2Sb24O38 | 16.768 | 23 | −184225.59281 | 7.0339 9.9977 | 1.066 | 0.0565 |
| Our DFT code | r2scan | 500 | Zn2Sb24O38 | 16.768 | 7 | −184225.59279 | 7.0296 9.9970 |  |  |
| Our DFT code | r2scan | 500 | Zn2Sb24O38 | 16.768 | 10 | −184225.59266 | 7.0296 9.9977 |  |  |

Its other runs
| Program | Run | Functional | Cutoff or basis | Atoms | k-mesh | Charge | Energy (eV) | Levels round the gap (eV) |
| --- | --- | --- | --- | --- | --- | --- | --- | --- |
| VASP | supercell | pbesol | 300 eV | 64 | one point |  | −394.42604 | 4.328 4.414 7.088 7.224 |
| VASP | supercell | pbesol | 300 eV | 63 | one point | +2 | −396.94137 | 4.302 4.373 6.400 6.968 |
| VASP | supercell | pbesol | 300 eV | 63 | one point | +2 | −397.54926 | 4.273 4.405 6.838 7.055 |
| VASP | supercell | pbesol | 300 eV | 63 | one point | +2 | −398.45472 | 4.212 4.259 6.994 7.102 |
| VASP | supercell | pbesol | 300 eV | 63 | one point |  | −386.04486 | 4.350 5.257 6.946 7.134 |
| VASP | supercell | pbesol | 300 eV | 63 | one point |  | −386.04380 | 4.346 5.248 6.947 7.135 |
| VASP | supercell | pbesol | 300 eV | 63 | one point |  | −386.04455 | 4.347 5.254 6.949 7.138 |
| VASP | supercell | pbesol | 300 eV | 63 | one point |  | −385.02937 | 4.299 6.228 6.906 7.065 |
| VASP | supercell | pbesol | 300 eV | 63 | one point | +1 | −391.60334 | 4.269 6.682 7.025 7.099; 4.220 4.285 6.968 7.068 |
| VASP | supercell | pbesol | 300 eV | 63 | one point | +1 | −391.48518 | 4.331 5.242 6.976 7.181; 4.265 4.350 5.819 6.996 |
| VASP | supercell | pbesol | 300 eV | 63 | one point | +1 | −391.59631 | 4.267 6.681 7.026 7.104; 4.220 4.281 6.969 7.074 |
| VASP | supercell | r2scan+rvv10 | 420 eV | 64 | one point |  | −940.96349 | 3.947 4.040 7.109 7.298 |
| VASP | supercell | r2scan+rvv10 | 420 eV | 63 | one point | +2 | −943.75093 | 3.856 3.929 7.051 7.179 |
| VASP | supercell | r2scan+rvv10 | 420 eV | 63 | one point |  | −931.61543 | 3.972 4.965 6.976 7.234 |
| VASP | supercell | r2scan+rvv10 | 420 eV | 63 | one point | +1 | −936.90313 | 3.979 4.814 7.011 7.272; 3.887 3.996 5.858 7.028 |
| VASP | supercell distorted for a carrier | pbesol | 300 eV | 63 | one point | +2 | −397.70839 | 4.241 4.268 6.269 7.045 |
| VASP | supercell distorted for a carrier | pbesol | 300 eV | 63 | one point | +2 | −397.77513 | 4.259 4.337 6.166 7.035 |
| VASP | supercell distorted for a carrier | r2scan+rvv10 | 420 eV | 63 | one point | +2 | −942.98629 | 3.896 4.023 6.070 7.090 |
| VASP | supercell distorted for a carrier | r2scan+rvv10 | 420 eV | 63 | one point | +2 | −942.77199 | 3.906 3.947 5.938 7.065 |
| VASP | supercell | pbesol | 300 eV | 63 | one point | +2 | −398.45354 | 4.206 4.262 6.995 7.095 |
| VASP | supercell | pbesol | 300 eV | 63 | one point | +2 | −398.45692 | 4.212 4.256 7.000 7.087 |
| VASP | supercell | pbesol | 300 eV | 64 | one point |  | −394.42080 | 4.327 4.415 7.077 7.222 |
| VASP | supercell | hse06 | 420 eV | 63 | one point | +2 | −475.60977 | 3.380 3.446 7.316 7.430 |
| VASP | supercell | hse06 | 420 eV | 64 | one point |  | −473.71661 | 3.462 3.548 7.371 7.539 |
| VASP | supercell | hse06 | 420 eV | 63 | one point | +1 | −468.64293 | 3.491 4.421 7.277 7.519; 3.393 3.509 6.062 7.302 |
| VASP | supercell | hse06 | 420 eV | 63 | one point |  | −463.37804 | 3.480 4.617 7.230 7.473 |
| VASP | supercell | hse06 | 420 eV | 63 | one point | +1 | −468.51030 | 3.449 6.107 7.287 7.396; 3.369 3.463 7.224 7.357 |
